# A search for the full decomposition for S52: Sc2Ti3Si3H30

Its self-consistent runs, the preliminary ones and those for corrections included. Energies and band edges depend on the cutoff and k-points, and different programs and functionals share no zero
| Program | Functional | Cutoff (eV) | Cell | Å³/atom | k-points | Energy (eV) | Pressure (GPa) | Largest force (eV/Å) |
| --- | --- | --- | --- | --- | --- | --- | --- | --- |
| VASP | r2scan+rvv10 (spin) | 500 | H2 | 11.780 | 30 | −6.81535 |  | 0.0908 |
| VASP | r2scan+rvv10 | 600 | H2 | 12.342 | 18 | −6.82594 | −0.005 | 0.0026 |
| VASP | r2scan+rvv10 | 600 | H2 | 92.853 | 18 | −6.81724 | 0.263 | 0.1970 |
| VASP | r2scan+rvv10 | 600 | H2 | 9.977 | 6 | −6.82717 | 0.030 | 0.0176 |
| VASP | r2scan+rvv10 | 600 | H2 | 13.197 | 22 | −6.82567 | −0.000 | 0.0004 |
| VASP | r2scan+rvv10 | 600 | H2 | 12.290 | 18 | −6.82590 | 0.002 | 0.0013 |
| VASP | r2scan+rvv10 | 600 | H2 | 12.290 | 75 | −6.82583 | −0.182 | 0.0013 |
| VASP | r2scan+rvv10 (spin) | 500 | Sc6H18 | 7.452 | 7 | −157.78281 |  | 0.0517 |
| VASP | r2scan+rvv10 | 600 | Sc6H18 | 7.340 | 7 | −157.91854 | −0.008 | 0.0097 |
| VASP | r2scan+rvv10 | 600 | Sc6H18 | 7.340 | 24 | −157.90860 | −0.092 | 0.0349 |
| VASP | r2scan+rvv10 | 600 | Sc6H18 | 7.340 | 42 | −157.91564 | −0.067 | 0.0222 |
| VASP | r2scan+rvv10 (spin) | 500 | Si4H16 | 13.736 | 10 | −89.34451 |  | 0.0574 |
| VASP | r2scan+rvv10 | 600 | Si4H16 | 12.224 | 6 | −89.45381 | 0.112 | 0.0250 |
| VASP | r2scan+rvv10 | 600 | Si4H16 | 12.224 | 30 | −89.45343 | −0.008 | 0.0248 |
| VASP | r2scan+rvv10 (spin) | 500 | Ti1H2 | 7.190 | 30 | −23.39856 |  | 0.0000 |
| VASP | r2scan+rvv10 | 600 | Ti1H2 | 7.049 | 40 | −23.42828 | −0.040 | 0.0000 |
| VASP | r2scan+rvv10 (spin) | 500 | Ti1H2 | 7.049 | 102 | −23.41273 |  | 0.0000 |
| VASP | r2scan+rvv10 | 500 | Ti1H2 | 7.049 | 102 | −23.41273 |  | 0.0000 |
| VASP | r2scan+rvv10 | 600 | Ti1H2 | 7.049 | 405 | −23.43035 | 0.011 | 0.0000 |
| VASP | r2scan+rvv10 (spin) | 500 | Sc10Si6 | 19.692 | 9 | −201.05551 |  | 0.0221 |
| VASP | r2scan+rvv10 | 600 | Sc10Si6 | 19.494 | 9 | −201.18172 | 0.063 | 0.0014 |
| VASP | r2scan+rvv10 (spin) | 500 | Sc10Si6 | 19.494 | 16 | −201.02276 |  | 0.0062 |
| VASP | r2scan+rvv10 | 500 | Sc10Si6 | 19.494 | 16 | −201.02110 |  | 0.0128 |
| VASP | r2scan+rvv10 | 600 | Sc10Si6 | 19.494 | 20 | −201.14493 | 0.074 | 0.0135 |
| VASP | r2scan+rvv10 (spin) | 500 | Ti10Si6 | 15.362 | 9 | −214.09353 |  | 0.0732 |
| VASP | r2scan+rvv10 (spin) | 600 | Ti10Si6 | 15.239 | 9 | −214.31697 | 0.028 | 0.0007 |
| VASP | r2scan+rvv10 (spin) | 600 | Ti10Si6 | 15.239 | 9 | −214.31675 | −0.006 | 0.0008 |
| VASP | r2scan+rvv10 (spin) | 500 | Ti10Si6 | 15.239 | 20 | −214.13847 |  | 0.0245 |
| VASP | r2scan+rvv10 | 500 | Ti10Si6 | 15.239 | 20 | −214.13689 |  | 0.0221 |
| VASP | r2scan+rvv10 | 600 | Ti10Si6 | 15.239 | 30 | −214.30279 | 0.064 | 0.0143 |
